# Phonons of Na2O in DFT: Na15TaVSbO15

Calculated with VASP (r²SCAN+rVV10) and phonopy.

## The displacements

| Run | Atom | Displacement (Å) | Energy above the undisplaced cell (meV) | Restoring force over displacement (eV/Å²) | Electronic steps |
| --- | --- | --- | --- | --- | --- |
| 1 | O 1 | 0.0107 0.0160 −0.0053 | 1.27 | 6.228 | 14 |
| 2 | Na 21 | 0.0107 0.0160 −0.0053 | 1.00 | 4.802 | 14 |
| 3 | Na 21 | −0.0107 −0.0160 0.0053 | 0.99 | 4.279 | 12 |
| 4 | O 1 | −0.0107 −0.0160 0.0053 | 1.27 | 6.229 | 14 |

## The run that the report quotes

```
DAV:   8    -0.330637811647E+03    0.32879E-04   -0.16026E-06   384   0.131E-02    0.236E-03
DAV:   9    -0.330637754878E+03    0.56770E-04   -0.14004E-06   360   0.572E-03    0.762E-04
DAV:  10    -0.330637748280E+03    0.65974E-05   -0.50591E-07   328   0.446E-03    0.356E-04
DAV:  11    -0.330637745596E+03    0.26843E-05   -0.11300E-07   328   0.248E-03    0.216E-04
DAV:  12    -0.330637742369E+03    0.32264E-05   -0.70883E-08   328   0.140E-03    0.146E-04
DAV:  13    -0.330637740293E+03    0.20765E-05   -0.17451E-08   312   0.783E-04    0.699E-05
DAV:  14    -0.330637738827E+03    0.14661E-05   -0.71897E-09   304   0.460E-04
   1 F= -.33063774E+03 E0= -.33063774E+03  d E =-.452594E-17
```

```
  FREE ENERGIE OF THE ION-ELECTRON SYSTEM (eV)
  ---------------------------------------------------
  free  energy   TOTEN  =      -330.63773883 eV

  energy  without entropy=     -330.63773883  energy(sigma->0) =     -330.63773883
 POSITION                                       TOTAL-FORCE (eV/Angst)
 -----------------------------------------------------------------------------------
      5.44871      8.17306     -2.72435         0.066599      0.099869     -0.033302
      0.00000      2.72970      2.72970         0.001559     -0.001865     -0.005826
     -0.00000      5.45940      5.45940        -0.000558     -0.003569      0.000365
     -0.00000      8.18910      8.18910         0.001701     -0.006551      0.008124
      2.72970     10.91880      8.18910        -0.000767      0.002553     -0.003648
      2.72970      2.72970      5.45940        -0.000618      0.004032     -0.003784
      2.72970      5.45940      8.18910         0.004747     -0.000063     -0.000244
      2.72970      8.18910     10.91880         0.000042     -0.001739      0.000567
      5.45940     10.91880     10.91880         0.001678     -0.001689     -0.004469
     -2.72970      5.45940      8.18910        -0.009926     -0.009616      0.000333
      2.72970      5.45940      2.72970         0.000029     -0.001731      0.000590
      2.72970      8.18910      5.45940         0.004607     -0.000105     -0.001615
      0.00000      5.45940     10.91880        -0.000575      0.000560     -0.000231
      5.45940      5.45940      5.45940         0.001541     -0.008003      0.008206
      5.45940      8.18910      8.18910        -0.000502     -0.002073      0.000218
     -2.72970      2.72970      5.45940        -0.004627      0.004542      0.005810
      5.45940      8.18910      2.72970        -0.000479      0.000689      0.001116
      0.00000      2.72970      8.18910        -0.002996      0.001592     -0.000529
      8.18910      8.18910      5.45940        -0.010148     -0.009806     -0.001085
      8.18910     10.91880      8.18910        -0.004710      0.003149      0.006001
      1.36485      1.36485      1.36485        -0.000746     -0.012261      0.002601
      1.36485      4.09455      4.09455        -0.007619     -0.001417      0.000347
      1.36485      6.82425      6.82425        -0.001474      0.002339     -0.000366
      1.36485      9.55395      9.55395        -0.009135      0.001312     -0.000930
     -1.36485      4.09455     12.28365         0.000395     -0.000698      0.001558
      4.09455      4.09455      6.82425        -0.012928     -0.008919      0.004822
      4.09455      6.82425      9.55395         0.006776      0.001829     -0.001589
      4.09455      9.55395     12.28365         0.008361      0.003170      0.003137
      1.36485      9.55395      4.09455         0.001589     -0.009279      0.001052
     -1.36485      6.82425      9.55395         0.009320      0.001985     -0.002126
      4.09455      6.82425      4.09455         0.007399      0.000613      0.001219
      4.09455      9.55395      6.82425        -0.007587     -0.002657     -0.000023
      1.36485      6.82425     12.28365        -0.007634     -0.001698     -0.003195
      6.82425      6.82425      6.82425         0.001525      0.004684     -0.001774
      6.82425      9.55395      9.55395        -0.007558      0.002960     -0.000087
     -1.36485      4.09455      6.82425        -0.004581      0.002305     -0.000577
      6.82425      9.55395      4.09455         0.010628     -0.000086     -0.000572
      1.36485      4.09455      9.55395         0.009105     -0.001582      0.002188
      4.09455      6.82425     -1.36485        -0.019459     -0.016475      0.008216
     -1.36485      1.36485      4.09455        -0.000330     -0.002121     -0.000806
      4.09455      4.09455      4.09455         0.006841     -0.002397     -0.001429
      4.09455      6.82425      6.82425        -0.001542      0.002516     -0.000393
      4.09455      9.55395      9.55395         0.008368      0.002464      0.000827
      4.09455     12.28365     12.28365        -0.017403     -0.012596     -0.002166
      1.36485      6.82425     15.01335        -0.001710     -0.010793      0.006844
      1.36485      4.09455      1.36485        -0.007530      0.003535     -0.000806
      1.36485      6.82425      4.09455        -0.009182      0.001300      0.002350
      1.36485      9.55395      6.82425         0.003202     -0.012758      0.004462
     -1.36485      4.09455      9.55395        -0.005329     -0.000598      0.003337
      6.82425      6.82425      4.09455        -0.006620      0.001459      0.001818
      6.82425      9.55395      6.82425         0.011423     -0.001429     -0.001073
      1.36485      4.09455     12.28365        -0.000426     -0.001927     -0.000857
     -1.36485      6.82425      6.82425         0.001425      0.004920     -0.001824
      4.09455      6.82425      1.36485         0.008353      0.002182     -0.002741
      4.09455      9.55395      4.09455        -0.006773     -0.001183     -0.001724
      1.36485      6.82425      9.55395        -0.008506      0.001010     -0.002685
      4.09455      4.09455      9.55395        -0.014308     -0.009854      0.004935
     -1.36485      4.09455      4.09455         0.008401     -0.000754     -0.000560
      1.36485      1.36485      4.09455         0.000292     -0.000508      0.001534
      1.36485      4.09455      6.82425         0.008377      0.001232      0.000454
 -----------------------------------------------------------------------------------
    total drift:                               -0.000340     -0.000763      0.000244
```

## Frequencies at the wave vectors that the supercell holds, in THz

(−0.400, −0.300, −0.100): 3.55 4.08 5.49 7.06 7.68 8.03 9.60 9.63 12.68

(0.000, 0.500, 0.500): 3.72 4.33 4.33 7.84 7.84 9.73 9.73 10.04 11.32

(0.300, 0.350, 0.450): 3.99 4.76 6.20 6.69 7.08 8.09 9.46 9.70 12.29

(0.500, −0.250, 0.250): 4.00 4.08 6.76 6.76 8.80 9.12 9.80 10.39 10.39

(0.400, −0.200, −0.400): 4.03 4.49 5.91 7.21 8.50 8.62 9.71 10.01 11.28
